# A search for the whole electrode reaction for F1-1: KRbTa3AuO9

Its self-consistent runs, the preliminary ones and those for corrections included. Energies and band edges depend on the cutoff and k-points, and different programs and functionals share no zero
| Program | Functional | Cutoff (eV) | Cell | Å³/atom | k-points | Energy (eV) | Pressure (GPa) | Largest force (eV/Å) |
| --- | --- | --- | --- | --- | --- | --- | --- | --- |
| VASP | r2scan+rvv10 (spin) | 500 | Au4O6 | 13.332 | 12 | −233.86840 |  | 0.1084 |
| VASP | r2scan+rvv10 | 600 | Au4O6 | 12.980 | 10 | −233.91431 | 0.124 | 0.0069 |
| VASP | r2scan+rvv10 | 600 | Au4O6 | 12.980 | 44 | −233.91464 | 0.138 | 0.0080 |
| VASP | r2scan+rvv10 (spin) | 500 | K4Ta8O22 | 12.392 | 4 | −669.77769 |  | 0.0743 |
| VASP | r2scan+rvv10 | 600 | K4Ta8O22 | 12.300 | 4 | −669.82407 | 0.037 | 0.0143 |
| VASP | r2scan+rvv10 | 600 | K4Ta8O22 | 12.300 | 10 | −669.82585 | 0.021 | 0.0152 |
| VASP | r2scan+rvv10 (spin) | 500 | Rb1Ta1O3 | 13.337 | 14 | −98.36194 |  | 0.2224 |
| VASP | r2scan+rvv10 | 600 | Rb1Ta1O3 | 13.127 | 12 | −98.37340 | 0.138 | 0.0245 |
| VASP | r2scan+rvv10 | 600 | Rb1Ta1O3 | 13.127 | 40 | −98.37853 | 0.097 | 0.0730 |
| VASP | r2scan+rvv10 (spin) | 500 | Rb4Ta4O12 | 16.661 | 8 | −393.30825 |  | 0.1655 |
| VASP | r2scan+rvv10 | 600 | Rb4Ta4O12 | 16.462 | 6 | −393.33795 | 0.108 | 0.0112 |
| VASP | r2scan+rvv10 | 600 | Rb4Ta4O12 | 16.462 | 23 | −393.33869 | −0.018 | 0.0118 |
| VASP | r2scan+rvv10 (spin) | 500 | Li3Au1 | 15.498 | 8 | −63.04954 |  | 0.0000 |
| VASP | r2scan+rvv10 | 600 | Li3Au1 | 15.122 | 10 | −63.08870 | 0.014 | 0.0000 |
| VASP | r2scan+rvv10 | 600 | Li3Au1 | 15.122 | 72 | −63.06380 | −0.080 | 0.0000 |
| VASP | r2scan+rvv10 (spin) | 500 | Li2O1 | 7.961 | 16 | −19.90133 |  | 0.0000 |
| VASP | r2scan+rvv10 | 600 | Li2O1 | 7.968 | 10 | −19.90801 | 0.002 | 0.0000 |
| VASP | r2scan+rvv10 | 600 | Li2O1 | 7.968 | 35 | −19.90823 | 0.003 | 0.0000 |
| VASP | r2scan+rvv10 (spin) | 500 | K1 | 78.046 | 8 | −8.09404 |  | 0.0000 |
| VASP | r2scan+rvv10 (spin) | 600 | K1 | 75.119 | 16 | −8.14689 | 0.005 | 0.0000 |
| VASP | r2scan+rvv10 (spin) | 600 | K1 | 75.105 | 16 | −8.14689 | 0.002 | 0.0000 |
| VASP | r2scan+rvv10 | 600 | K1 | 75.119 | 56 | −8.15328 | −0.009 | 0.0000 |
| VASP | r2scan+rvv10 (spin) | 500 | Rb1 | 95.681 | 12 | −15.84142 |  | 0.0000 |
| VASP | r2scan+rvv10 | 600 | Rb1 | 92.631 | 27 | −15.85300 | 0.000 | 0.0000 |
| VASP | r2scan+rvv10 | 600 | Rb1 | 92.631 | 126 | −15.86343 | −0.000 | 0.0000 |
| VASP | r2scan+rvv10 (spin) | 500 | Ta30 | 18.439 | 5 | −1521.45746 |  | 0.0846 |
| VASP | r2scan+rvv10 | 600 | Ta30 | 18.267 | 7 | −1521.84155 | −0.011 | 0.0128 |
| VASP | r2scan+rvv10 (spin) | 500 | Ta30 | 18.267 | 12 | −1521.55462 |  | 0.0530 |
| VASP | r2scan+rvv10 | 500 | Ta30 | 18.267 | 12 | −1521.55464 |  | 0.0527 |
| VASP | r2scan+rvv10 | 600 | Ta30 | 18.267 | 18 | −1521.74567 | −0.029 | 0.0365 |

Further known sources of error: forms, sites, paths or phases that the search missed.
